# Phonons of Er3Bi2Sb in DFT: Er3Bi8Sb

Calculated with VASP (r²SCAN+rVV10) and phonopy.

## The displacements

| Run | Atom | Displacement (Å) | Energy above the undisplaced cell (meV) | Restoring force over displacement (eV/Å²) | Electronic steps |
| --- | --- | --- | --- | --- | --- |
| 1 | Sb 1 | 0.0111 −0.0096 0.0136 | 1.41 | 7.113 | 15 |
| 2 | Er 8 | 0.0111 −0.0096 0.0136 | 1.17 | 5.952 | 14 |
| 3 | Er 15 | 0.0111 −0.0096 0.0136 | 1.16 | 6.055 | 22 |
| 4 | Bi 29 | 0.0111 −0.0096 0.0136 | 1.39 | 6.902 | 15 |
| 5 | Er 15 | −0.0111 0.0096 −0.0136 | 1.24 | 6.034 | 15 |
| 6 | Bi 29 | −0.0111 0.0096 −0.0136 | 1.36 | 7.080 | 16 |
| 7 | Sb 1 | −0.0111 0.0096 −0.0136 | 1.42 | 7.128 | 15 |
| 8 | Er 8 | −0.0111 0.0096 −0.0136 | 1.18 | 5.938 | 23 |

## The run that the report quotes

```
DAV:  10    -0.174300854260E+04   -0.71487E-05   -0.43652E-04 16944   0.103E-01    0.711E-02
DAV:  11    -0.174300858143E+04   -0.38826E-04   -0.20670E-04 15000   0.112E-01    0.174E-02
DAV:  12    -0.174300856925E+04    0.12177E-04   -0.10092E-04 13232   0.549E-02    0.689E-03
DAV:  13    -0.174300857249E+04   -0.32349E-05   -0.29277E-05  7976   0.329E-02    0.663E-03
DAV:  14    -0.174300857609E+04   -0.36029E-05   -0.13891E-05  6832   0.267E-02    0.535E-03
DAV:  15    -0.174300857426E+04    0.18340E-05   -0.60908E-06  6464   0.193E-02    0.366E-03
DAV:  16    -0.174300857486E+04   -0.60101E-06   -0.29591E-06  6384   0.181E-02
   1 F= -.17430086E+04 E0= -.17429864E+04  d E =-.443192E-01
```

```
  FREE ENERGIE OF THE ION-ELECTRON SYSTEM (eV)
  ---------------------------------------------------
  free  energy   TOTEN  =     -1743.00857486 eV

  energy  without entropy=    -1742.96425571  energy(sigma->0) =    -1742.98641528
 POSITION                                       TOTAL-FORCE (eV/Angst)
 -----------------------------------------------------------------------------------
      0.00000      0.00000      0.00000         0.002462     -0.000199     -0.002457
      4.37904     -0.00000      0.00000        -0.004421      0.002137     -0.006412
      8.75809     -0.00000      0.00000        -0.000075      0.000188     -0.000180
      6.56856     -3.79236      0.00000        -0.001311      0.000665     -0.000704
      2.18952      3.79236      0.00000         0.000800     -0.001292     -0.001493
      6.56856      3.79236      0.00000        -0.002452     -0.000702     -0.002863
      4.37904      7.58472      0.00000        -0.000598      0.003442     -0.002967
      0.00000      0.00000      5.34508        -0.019984     -0.009397     -0.017603
      4.37904     -0.00000      5.34508        -0.008107      0.004810      0.002764
      8.75809     -0.00000      5.34508         0.001226     -0.001282     -0.000008
      6.56856     -3.79236      5.34508         0.001087     -0.000602     -0.001036
      2.18952      3.79236      5.34508        -0.001081      0.030345     -0.022685
      6.56856      3.79236      5.34508         0.000373      0.000565     -0.000256
      4.37904      7.58472      5.34508        -0.000743     -0.000367     -0.000820
      8.75808     -5.05648      8.95539        -0.007905      0.004853      0.007312
      4.37904      2.52824      8.95539        -0.018424     -0.008204     -0.012163
      8.75808      2.52824      8.95539         0.000388      0.000148      0.004412
      6.56856     -1.26412      8.95539         0.001029     -0.000718      0.003576
      2.18952      6.32060      8.95539        -0.000740     -0.000476      0.003804
      6.56856      6.32060      8.95539         0.001279     -0.001205      0.004661
      2.18952     -1.26412      8.95539        -0.001419      0.027696     -0.016496
      2.18952      1.26412      1.73477        -0.001103      0.000987     -0.004929
      6.56857      1.26412      1.73477         0.001095      0.001178     -0.002683
      2.18952      8.84884      1.73477        -0.000430     -0.000510     -0.002871
      8.75809     -2.52824      1.73477         0.000089     -0.000937     -0.003229
      4.37904      5.05648      1.73477        -0.000545     -0.000499     -0.002761
      8.75809      5.05648      1.73477         0.001048      0.001019     -0.002630
      4.37904     -2.52824      1.73477         0.000184     -0.001495     -0.003185
      2.17841      1.27374      7.13185         0.075979     -0.066137      0.096656
      6.56857      1.26412      7.14542        -0.004691      0.000119      0.001451
      2.18952      8.84884      7.14542         0.000946      0.000416      0.002399
      8.75809     -2.52824      7.14542        -0.002461      0.005606      0.002021
      4.37904      5.05648      7.14542         0.000094      0.001100      0.002143
      8.75809      5.05648      7.14542        -0.004671      0.000574      0.001408
      4.37904     -2.52824      7.14542        -0.002392      0.004563      0.002003
      8.75808     -5.05648      3.54474        -0.004616      0.002170     -0.007330
      4.37904      2.52824      3.54474         0.002341      0.000156     -0.003511
      8.75808      2.52824      3.54474        -0.001585     -0.001052     -0.003966
      6.56856     -1.26412      3.54474        -0.000921      0.000116     -0.001140
      2.18952      6.32060      3.54474        -0.000456      0.002798     -0.004531
      6.56856      6.32060      3.54474        -0.000081      0.000481     -0.001396
      2.18952     -1.26412      3.54474         0.000793     -0.001062     -0.002303
 -----------------------------------------------------------------------------------
    total drift:                               -0.000706      0.000093     -0.000087
```

## Frequencies at the wave vectors that the supercell holds, in THz

(−0.143, 0.429, 0.000): 1.47 1.55 1.78 2.03 2.20 2.27 2.37 2.82 3.01 3.19 3.37 3.55 3.60 3.73 3.75 4.16 4.20 4.40

Further known sources of error: the electrons' incomplete convergence; the form of the fit or interpolation.
